# Carrier masses: LaYb2Ge3F19, polymorph S16

The nominal charges in LaYb2Ge3F19 are La +3, Yb +2, Ge +4 and F -1.

Conditions
Spin–orbit coupling is left out, though it's strong in the open f shell of Yb. So the moments are of spin alone, and wherever f states carry the current these values may be off by far more than their error bars.
The open shells' filling is the one in which this run settled, from one start. If another filling lies lower, the gap and the bands' widths could differ.

Band edges (VASP, r²SCAN+U without spin–orbit coupling; interpolated by BoltzTraP2)
| State | Share that it stands for at 300 K | k-points | Valence top (eV) | Conduction bottom (eV) | Gap (eV) | Fit's miss at held-out points (meV) |
| --- | --- | --- | --- | --- | --- | --- |
| S16 | 1.00 | 70 | 0.616 | 4.494 | 3.879 | 0.3 |

Spins
U − J is 6.9 eV on Yb f, as fixed by matching HSE06's gap in this compound. The moments were started opposed, as in the lowest of the calculated orders that fit this cell, and the cell ended with 0.0 μB. That state is kept at every temperature.

Effective masses at 300 K and a net doping of 10¹⁷ per cm³, in mₑ (BoltzTraP2; the conductivity mass is the harmonic mean of three perpendicular axes; k and [u v w], a lattice direction within 8°, refer to the cell that was run, which may be oblique and unlike the conventional one, and directions in round brackets are Cartesian in its frame; ± is the largest change with a tenth of the k-points left out)
| State | Carriers | Edge's character in the run that relaxed the cell | Edge at k | Valleys there, with spin | Band's width (eV) | Conductivity mass | Lightest | Heaviest | Density-of-states mass |
| --- | --- | --- | --- | --- | --- | --- | --- | --- | --- |
| S16 | holes | not calculated for these bands | (0.5, 0.5, 0) | 2 | 0.07 | over 30 | over 30 along [−1 0 0] | over 30 along (0.99, 0.00, 0.17) | flat |
| S16 | electrons | Yb f | (0.5, 0, 0.5) | 2 | 0.01 | over 30 | over 30 along [0 −1 0] | over 30 along [0 0 −1] | flat |

The undoped crystal, with the gap for atoms at rest as these bands have it
| State | T (K) | Gap (eV) | N_c (per cm³) | N_v (per cm³) | Carriers of each kind (per cm³) |
| --- | --- | --- | --- | --- | --- |
| S16 | 300 | 3.88 | 2.5×10²¹ | 2.0×10²¹ | 6.0×10⁻¹² |
| S16 | 600 | 3.88 | 2.8×10²¹ | 3.3×10²¹ | 1.6×10⁵ |
| S16 | 900 | 3.88 | 3.0×10²¹ | 3.9×10²¹ | 4.8×10¹⁰ |

No mobility from the Boltzmann equation
For holes and electrons: Moments that heat has disordered would scatter the carriers and change their bands, which this calculation leaves out.

Wall time and hardware
VASP, r²SCAN+U, the density and the bands at 70 k-points, with their fit; 50 atoms; 19189 s on 60 CPUs (AMD EPYC)
BoltzTraP2, four fits of the bands with their transport sums; 50 atoms; 10 s on 4 CPUs (AMD EPYC)
BoltzTraP2, one fit with the sums for the Hall factor; 50 atoms; 8 s on 16 CPUs (AMD EPYC)
